# The study of a defect for S1: Se4Si3Cl4

Its self-consistent runs, the preliminary ones and those for corrections included. Energies and band edges depend on the cutoff and k-points, and different programs and functionals share no zero. A gap that is reported also takes in k-points off these meshes
| Program | Functional | Cutoff (eV) | Cell | Å³/atom | k-points | Energy (eV) | Band edges on its mesh (eV) | Pressure (GPa) | Largest force (eV/Å) |
| --- | --- | --- | --- | --- | --- | --- | --- | --- | --- |
| Our DFT code | r2scan+rvv10 | 500 | Si6Se8Cl8 | 27.720 | 10 | −56329.35491 | 3.1159 6.1272 | −0.001 | 0.0488 |
| Our DFT code | r2scan+rvv10 | 500 | Si6Se8Cl8 | 27.531 | 10 | −56329.36023 | 3.1891 6.1422 | 0.000 | 0.0002 |
| Our DFT code | r2scan+rvv10 | 500 | Si6Se8Cl8 | 27.531 | 31 | −56329.36104 | 3.2138 6.1412 | −0.000 | 0.0010 |
| Our DFT code | r2scan (the frozen core as stored) | 500 | Si6Se8Cl8 | 27.531 | 10 | −56348.08408 | 3.1997 6.1721 | 0.523 | 0.0667 |
| Our DFT code | r2scan (the frozen core as stored) | 500 | Si6Se8Cl8 | 27.531 | 31 | −56348.08484 | 3.2240 6.1709 | 0.522 | 0.0666 |
| Our DFT code | r2scan (the frozen core as stored) | 500 | Si6Se8Cl8 | 27.531 | 31 | −56348.08484 | 3.2240 6.1709 |  |  |
| Our DFT code | hse06 (the frozen core as stored) | 500 | Si6Se8Cl8 | 27.531 | 6 | −56241.74473 | 2.8222 6.3837 |  |  |
| Our DFT code | r2scan (the frozen core as stored) | 500 | Si6Se8Cl8 | 27.531 | 20 | −56348.08472 | 3.2043 6.2333 | 0.522 | 0.0666 |
| VASP | r2scan | 330 | Si6Se8Cl8 | 27.531 | 20 | −235.82722 |  | 0.450 | 0.0953 |
| VASP | r2scan+rvv10 | 330 | Si6Se8Cl8 | 27.531 | 20 | −232.19145 |  | −0.082 | 0.0455 |
| Our DFT code | r2scan | 500 | Si6Se8Cl8 | 27.531 | 10 | −56348.09668 | 3.2038 6.1804 | 0.592 | 0.0490 |
| Our DFT code | r2scan | 500 | Si6Se8Cl8 | 27.531 | 31 | −56348.09744 | 3.2280 6.1793 | 0.591 | 0.0483 |
| Our DFT code | r2scan | 500 | Si6Se8Cl8 | 27.531 | 10 | −56348.09668 | 3.2038 6.1804 |  |  |
| VASP | r2scan+rvv10 | 330 | Al1 | 15.904 | 120 | −6.67099 |  | −0.525 | 0.0000 |
| VASP | r2scan+rvv10 | 330 | Se3 | 29.201 | 38 | −42.45090 |  | −0.682 | 0.0596 |
| VASP | r2scan+rvv10 | 330 | Si2 | 20.168 | 22 | −17.40249 |  | −0.730 | 0.0000 |
| Our DFT code | r2scan+rvv10 (spin) | 500 | Si4Cl16 | 35.023 | 8 | −19908.50470 | −2.1457 4.1202 | −0.725 | 0.0626 |
| Our DFT code | r2scan+rvv10 | 500 | Si4Cl16 | 27.359 | 6 | −19908.99155 | −0.2159 5.9998 | −0.027 | 0.0396 |
| Our DFT code | r2scan+rvv10 | 500 | Si4Cl16 | 27.384 | 6 | −19908.99242 | −0.2630 5.9954 | 0.002 | 0.0054 |
| Our DFT code | r2scan+rvv10 | 500 | Si4Cl16 | 27.384 | 28 | −19908.99274 | −0.2353 5.9953 | 0.002 | 0.0054 |
| Our DFT code | r2scan+rvv10 (spin) | 500 | Si4Se8 | 28.550 | 14 | −46374.91010 | 3.8923 6.7499 | −0.644 | 0.0565 |
| Our DFT code | r2scan+rvv10 | 500 | Si4Se8 | 26.751 | 9 | −46374.98345 | 4.6663 7.4174 | −0.075 | 0.0312 |
| Our DFT code | r2scan+rvv10 | 500 | Si4Se8 | 26.598 | 9 | −46374.98595 | 4.7342 7.4700 | −0.007 | 0.0026 |
| Our DFT code | r2scan+rvv10 | 500 | Si4Se8 | 26.598 | 44 | −46374.98987 | 4.7450 7.3357 | −0.010 | 0.0036 |
| Our DFT code | r2scan+rvv10 (spin) | 500 | Al2Cl6 | 23.425 | 22 | −7591.51252 | 1.0678 7.1257 | −0.875 | 0.0250 |
| Our DFT code | r2scan+rvv10 | 500 | Al2Cl6 | 22.046 | 14 | −7591.54502 | 1.8415 7.6975 | −0.001 | 0.0043 |
| Our DFT code | r2scan+rvv10 | 500 | Al2Cl6 | 22.046 | 77 | −7591.54532 | 1.8414 7.6580 | −0.001 | 0.0043 |

Its other runs
| Program | Run | Functional | Cutoff or basis | Atoms | k-mesh | Charge | Energy (eV) | Levels round the gap (eV) |
| --- | --- | --- | --- | --- | --- | --- | --- | --- |
| VASP | supercell | pbesol | 300 eV | 66 | one point |  | −294.97430 | 1.365 1.390 4.087 4.244 |
| VASP | supercell | pbesol | 300 eV | 66 | one point | -1 | −291.54433 | 1.705 1.719 4.191 4.372 |
| VASP | supercell | pbesol | 300 eV | 66 | one point | -1 | −291.54105 | 1.603 1.735 4.186 4.363 |
| VASP | supercell | pbesol | 300 eV | 66 | one point | -1 | −292.04144 | 1.213 1.266 3.935 4.086 |
| VASP | supercell | pbesol | 300 eV | 66 | one point | +1 | −294.24193 | 0.927 0.945 0.966 3.704 |
| VASP | supercell | pbesol | 300 eV | 66 | one point | +1 | −294.24195 | 0.930 0.945 0.970 3.700 |
| VASP | supercell | pbesol | 300 eV | 66 | one point | +1 | −294.23501 | 0.932 0.952 0.970 3.704 |
| VASP | supercell | pbesol | 300 eV | 66 | one point |  | −293.23404 | 1.048 1.055 3.811 3.907; 1.066 1.085 1.121 3.823 |
| VASP | supercell | pbesol | 300 eV | 66 | one point |  | −293.23365 | 1.063 1.071 3.818 3.916; 1.079 1.100 1.140 3.830 |
| VASP | supercell | pbesol | 300 eV | 66 | one point |  | −293.22870 | 1.037 1.040 3.799 3.897; 1.056 1.073 1.106 3.811 |
| VASP | supercell | r2scan+rvv10 | 330 eV | 66 | one point |  | −696.53480 | 1.111 1.130 4.253 4.455 |
| VASP | supercell | r2scan+rvv10 | 330 eV | 66 | one point | -1 | −693.69079 | 0.948 1.003 4.092 4.288 |
| VASP | supercell | r2scan+rvv10 | 330 eV | 66 | one point | +1 | −695.30197 | 0.643 0.655 0.677 3.854 |
| VASP | supercell | r2scan+rvv10 | 330 eV | 66 | one point |  | −694.60367 | 0.778 0.786 3.969 4.109; 0.810 0.827 0.871 3.982 |
| VASP | supercell distorted for a carrier | pbesol | 300 eV | 66 | one point | -1 | −291.83960 | 1.245 1.499 3.905 4.056 |
| VASP | supercell distorted for a carrier | pbesol | 300 eV | 66 | one point | -1 | −291.75063 | 1.272 1.685 3.914 4.041 |
| VASP | supercell distorted for a carrier | pbesol | 300 eV | 66 | one point | -1 | −291.74510 | 1.274 1.691 3.913 4.040 |
| VASP | supercell distorted for a carrier | pbesol | 300 eV | 66 | one point | -1 | −290.99180 | 1.262 2.175 3.919 4.056 |
| VASP | supercell distorted for a carrier | r2scan+rvv10 | 330 eV | 66 | one point | -1 | −693.45731 | 0.993 1.329 4.066 4.243 |
| VASP | supercell distorted for a carrier | r2scan+rvv10 | 330 eV | 66 | one point | -1 | −693.57422 | 0.953 1.175 4.074 4.257 |
| VASP | supercell | pbesol | 300 eV | 66 | one point | -1 | −292.04437 | 1.216 1.273 3.945 4.084 |
| VASP | supercell | pbesol | 300 eV | 66 | one point | -1 | −292.04501 | 1.208 1.264 3.938 4.076 |
